# A search for non-collinear orders for F3-1: Zn5Fe5Co5Br24O3

Its self-consistent runs
| Program | Functional | Cutoff (eV) | Cell | Å³/atom | k-points | Energy (eV) | Pressure (GPa) | Largest force (eV/Å) |
| --- | --- | --- | --- | --- | --- | --- | --- | --- |
| Our DFT code | r2scan+rvv10 (spin) | 420 | Zn5Co5Fe5O3Br24 | 23.584 | 16 | −133428.55454 | −0.150 | 0.2959 |
| Our DFT code | r2scan+rvv10 (spin) | 420 | Zn5Co5Fe5O3Br24 | 23.584 | 16 | −133428.47224 | −0.084 | 0.0601 |
| Our DFT code | r2scan+rvv10 (spin) | 420 | Zn5Co5Fe5O3Br24 | 23.584 | 16 | −133428.49285 | −0.142 | 0.2956 |
| Our DFT code | r2scan+rvv10 (spin) | 420 | Zn5Co5Fe5O3Br24 | 23.584 | 16 | −133428.42642 | −0.089 | 0.0861 |
| Our DFT code | r2scan+rvv10 (spin) | 420 | Zn5Co5Fe5O3Br24 | 23.584 | 16 | −133428.44541 | −0.099 | 0.0986 |
| Our DFT code | r2scan+rvv10 (spin) | 420 | Zn5Co5Fe5O3Br24 | 23.584 | 16 | −133428.47986 | −0.132 | 0.2965 |
| Our DFT code | r2scan+rvv10 (spin) | 420 | Zn5Co5Fe5O3Br24 | 23.584 | 16 | −133428.50124 | −0.133 | 0.2930 |
| Our DFT code | r2scan+rvv10 (spin) | 420 | Zn5Co5Fe5O3Br24 | 23.584 | 16 | −133428.50124 | −0.142 | 0.2957 |
| Our DFT code | r2scan+rvv10 (spin) | 420 | Zn5Co5Fe5O3Br24 | 23.584 | 16 | −133428.51855 | −0.148 | 0.2968 |
| Our DFT code | r2scan+rvv10 (spin) | 420 | Zn5Co5Fe5O3Br24 | 23.584 | 16 | −133428.44128 | −0.083 | 0.0712 |
| Our DFT code | r2scan+rvv10 (spin) | 420 | Zn5Co5Fe5O3Br24 | 23.584 | 16 | −133428.53670 | −0.155 | 0.2962 |
| Our DFT code | r2scan+rvv10 (spin) | 420 | Zn5Co5Fe5O3Br24 | 23.584 | 16 | −133428.52975 | −0.148 | 0.2978 |
| Our DFT code | r2scan+rvv10 (spin) | 420 | Zn5Co5Fe5O3Br24 | 23.584 | 16 | −133428.54729 | −0.146 | 0.2961 |
| Our DFT code | r2scan+rvv10 (spin) | 420 | Zn5Co5Fe5O3Br24 | 23.584 | 16 | −133428.52866 | −0.149 | 0.2994 |
| Our DFT code | r2scan+rvv10 (spin) | 420 | Zn5Co5Fe5O3Br24 | 23.584 | 16 | −133428.54820 | −0.147 | 0.2946 |
